# Searches of neighbouring compositions: Ca2GaBr3O10

DFT here is VASP in r²SCAN+rVV10. “The potential” is a learned interatomic potential.

Ca3Ga2Br2O5, as DFT relaxed it:
P212121; a 9.269, b 9.318, c 9.358, α 90.0, β 90.0, γ 90.0
Ca 4a 0.744 0.333 0.037
Ca 4a 0.969 0.262 0.663
Ca 4a 0.667 0.994 0.807
Ga 4a 0.644 0.356 0.664
Ga 4a 0.658 0.654 0.861
Br 4a 0.914 0.065 0.004
Br 4a 0.984 0.953 0.606
O 4a 0.708 0.585 0.040
O 4a 0.976 0.210 0.417
O 4a 0.415 0.039 0.781
O 4a 0.733 0.237 0.790
O 4a 0.794 0.760 0.769
Ca has 4 O at 2.29–2.62 Å; Ga has 4 O at 1.81–1.88 Å; Br has 0 or 5 O at 2.94–3.45 Å (uncounted ones from 3.07).

The relaxation of Ca3Ga2Br2O5 on the coarser k-mesh, printed by the script:
step   energy/eV  volume/Å³  force/(eV/Å)  pressure/GPa  cycles
   1  -571.50564    809.603        0.1904         0.241      35
   2  -571.43556    793.518        0.1907         1.887      15
   3  -571.53374     808.29        0.0293        -0.018      14

VASP's OSZICAR for Ca3Ga2Br2O5, on the final 3×3×3 k-mesh:
       N       E                     dE             d eps       ncg     rms          rms(c)
DAV:   1     0.801661225477E+04    0.80166E+04   -0.18710E+05  4104   0.198E+03
DAV:   2     0.111992299706E+04   -0.68967E+04   -0.66660E+04  5064   0.835E+02
DAV:   3    -0.552822826674E+03   -0.16727E+04   -0.15910E+04  6760   0.426E+02
DAV:   4    -0.746045556999E+03   -0.19322E+03   -0.19080E+03  6952   0.163E+02
DAV:   5    -0.754707497205E+03   -0.86619E+01   -0.85908E+01  6992   0.404E+01
DAV:   6    -0.755142662970E+03   -0.43517E+00   -0.43357E+00  7640   0.830E+00    0.459E+01
DAV:   7    -0.616447416902E+03    0.13870E+03   -0.18765E+01  5568   0.255E+01    0.432E+01
DAV:   8    -0.570815592945E+03    0.45632E+02   -0.12433E+02  7104   0.453E+01    0.344E+01
DAV:   9    -0.574695383537E+03   -0.38798E+01   -0.58942E+01  6960   0.274E+01    0.368E+01
DAV:  10    -0.576633201877E+03   -0.19378E+01   -0.65952E+01  6784   0.400E+01    0.238E+01
DAV:  11    -0.573408577926E+03    0.32246E+01   -0.94059E+00  6152   0.132E+01    0.170E+01
DAV:  12    -0.572453964319E+03    0.95461E+00   -0.71341E+00  6480   0.837E+00    0.113E+01
DAV:  13    -0.572408216725E+03    0.45748E-01   -0.29404E+00  7560   0.568E+00    0.114E+01
DAV:  14    -0.572010681544E+03    0.39754E+00   -0.68487E-01  7104   0.456E+00    0.631E+00
DAV:  15    -0.571693024209E+03    0.31766E+00   -0.20363E+00  7352   0.650E+00    0.375E+00
DAV:  16    -0.571708848648E+03   -0.15824E-01   -0.47922E-01  7200   0.224E+00    0.465E+00
DAV:  17    -0.571535742225E+03    0.17311E+00   -0.64158E-01  6720   0.331E+00    0.297E+00
DAV:  18    -0.571543001852E+03   -0.72596E-02   -0.15346E-01  7144   0.173E+00    0.217E+00
DAV:  19    -0.571545247245E+03   -0.22454E-02   -0.14642E-02  7296   0.522E-01    0.238E+00
DAV:  20    -0.571543790812E+03    0.14564E-02   -0.13749E-03  7048   0.208E-01    0.270E+00
DAV:  21    -0.571542534766E+03    0.12560E-02   -0.81612E-03  6688   0.366E-01    0.217E+00
DAV:  22    -0.571539680065E+03    0.28547E-02   -0.28737E-02  7232   0.897E-01    0.985E-01
DAV:  23    -0.571540226825E+03   -0.54676E-03   -0.47556E-03  6296   0.273E-01    0.106E+00
DAV:  24    -0.571540016115E+03    0.21071E-03   -0.53813E-04  6312   0.968E-02    0.113E+00
DAV:  25    -0.571537965225E+03    0.20509E-02   -0.24490E-03  6872   0.245E-01    0.796E-01
DAV:  26    -0.571536933176E+03    0.10320E-02   -0.21281E-03  7264   0.265E-01    0.465E-01
DAV:  27    -0.571536861670E+03    0.71506E-04   -0.11821E-03  6672   0.135E-01    0.438E-01
DAV:  28    -0.571536721840E+03    0.13983E-03   -0.34847E-04  6104   0.131E-01    0.381E-01
DAV:  29    -0.571536522243E+03    0.19960E-03   -0.17462E-03  7256   0.233E-01    0.308E-01
DAV:  30    -0.571536485400E+03    0.36843E-04   -0.25401E-04  5976   0.660E-02    0.279E-01
DAV:  31    -0.571536463658E+03    0.21741E-04   -0.11614E-05  3392   0.216E-02    0.270E-01
DAV:  32    -0.571536366394E+03    0.97265E-04   -0.14943E-05  3392   0.342E-02    0.212E-01
DAV:  33    -0.571536108949E+03    0.25744E-03   -0.36716E-04  5824   0.732E-02    0.643E-02
DAV:  34    -0.571536113524E+03   -0.45753E-05   -0.53085E-05  4064   0.342E-02
   1 F= -.57153611E+03 E0= -.57153611E+03  d E =-.353769E-27

Ca2Ga3BrO6, as DFT relaxed it:
Fmm2; a 13.049, b 13.473, c 9.290, α 90.0, β 90.0, γ 90.0
Ca 8d 0.314 0.000 0.669
Ca 8c 0.000 0.301 0.283
Ga 8b 0.750 0.250 0.746
Ga 16e 0.128 0.380 0.992
Br 8c 0.000 0.375 0.577
O 8c 0.000 0.119 0.571
O 16e 0.863 0.284 0.854
O 16e 0.213 0.136 0.650
O 8d 0.171 0.000 0.413
Ca has 3 O at 2.23–2.27 Å; Ga has 4 O at 1.83–1.86 Å.

The relaxation of Ca2Ga3BrO6 on the coarser k-mesh, printed by the script:
step   energy/eV  volume/Å³  force/(eV/Å)  pressure/GPa  cycles
   1  -266.16886    409.368        0.1893         0.453      48
   2  -266.14598    401.234        0.1801         1.701      16
   3  -266.18843    408.337        0.0284        -0.124      16

VASP's OSZICAR for Ca2Ga3BrO6, on the final 4×4×4 k-mesh:
       N       E                     dE             d eps       ncg     rms          rms(c)
DAV:   1    -0.266178645668E+03   -0.26618E+03   -0.58253E+00  6424   0.180E+01    0.300E+00
DAV:   2    -0.266173857721E+03    0.47879E-02   -0.91065E-01  7624   0.911E+00    0.374E+00
DAV:   3    -0.266194507480E+03   -0.20650E-01   -0.21040E-01  8344   0.283E+00    0.415E+00
DAV:   4    -0.266199475121E+03   -0.49676E-02   -0.34168E-02  8352   0.311E+00    0.641E+00
DAV:   5    -0.266196673739E+03    0.28014E-02   -0.13991E-01  7840   0.688E+00    0.855E-01
DAV:   6    -0.266196336366E+03    0.33737E-03   -0.36729E-02  8856   0.143E+00    0.821E-01
DAV:   7    -0.266195730130E+03    0.60624E-03   -0.73928E-03  8736   0.570E-01    0.978E-01
DAV:   8    -0.266193032041E+03    0.26981E-02   -0.29412E-03  7944   0.923E-01    0.380E-01
DAV:   9    -0.266191963224E+03    0.10688E-02   -0.20577E-03  7952   0.852E-01    0.196E-01
DAV:  10    -0.266192057442E+03   -0.94218E-04   -0.18578E-03  8568   0.406E-01    0.154E-01
DAV:  11    -0.266192117934E+03   -0.60492E-04   -0.53441E-04  6912   0.125E-01    0.166E-01
DAV:  12    -0.266192242839E+03   -0.12490E-03   -0.44354E-05  5752   0.977E-02    0.219E-01
DAV:  13    -0.266192241657E+03    0.11816E-05   -0.32070E-05  5208   0.318E-02
   1 F= -.26619224E+03 E0= -.26619224E+03  d E =-.771864E-34

Ca3Ga4Br2O8, as DFT relaxed it:
P-1; a 5.750, b 5.812, c 7.827, α 85.3, β 77.0, γ 71.6
Ca 2i 0.240 0.541 0.667
Ca 1a 0.000 0.000 0.000
Ga 2i 0.596 0.984 0.652
Ga 2i 0.613 0.679 0.973
Br 2i 0.915 0.252 0.653
O 2i 0.181 0.219 0.211
O 2i 0.513 0.219 0.469
O 2i 0.355 0.155 0.846
O 2i 0.683 0.358 0.071
Ca has 5 or 6 O at 2.30–2.72 Å; Ga has 4 O at 1.84–1.93 Å.

The relaxation of Ca3Ga4Br2O8 on the coarser k-mesh, printed by the script:
step   energy/eV  volume/Å³  force/(eV/Å)  pressure/GPa  cycles
   1  -192.18382    242.306        0.2046         0.616      23
   2  -192.19754    241.807        0.0515         0.029      16
   3  -192.19819    242.044        0.0317        -0.474      16
   4  -192.19822    241.498         0.017         0.185      27
   5  -192.19848    241.775        0.0192         0.014      16

VASP's OSZICAR for Ca3Ga4Br2O8, on the final 5×4×3 k-mesh:
       N       E                     dE             d eps       ncg     rms          rms(c)
DAV:   1    -0.192188734393E+03   -0.19219E+03   -0.40113E+00  7944   0.174E+01    0.216E+00
DAV:   2    -0.192188895110E+03   -0.16072E-03   -0.58508E-01  8840   0.878E+00    0.296E+00
DAV:   3    -0.192203883499E+03   -0.14988E-01   -0.15246E-01 10056   0.272E+00    0.344E+00
DAV:   4    -0.192207211832E+03   -0.33283E-02   -0.28297E-02 10400   0.342E+00    0.504E+00
DAV:   5    -0.192213497768E+03   -0.62859E-02   -0.19328E-01  9992   0.954E+00    0.143E+00
DAV:   6    -0.192209214337E+03    0.42834E-02   -0.35572E-02 10144   0.215E+00    0.176E+00
DAV:   7    -0.192203618296E+03    0.55960E-02   -0.10189E-02 10136   0.207E+00    0.762E-01
DAV:   8    -0.192200985030E+03    0.26333E-02   -0.78055E-03 10064   0.181E+00    0.515E-01
DAV:   9    -0.192202193468E+03   -0.12084E-02   -0.49190E-03  9360   0.508E-01    0.322E-01
DAV:  10    -0.192202004712E+03    0.18876E-03   -0.99460E-04  8648   0.423E-01    0.255E-01
DAV:  11    -0.192202091475E+03   -0.86764E-04   -0.87367E-04 10496   0.106E-01    0.263E-01
DAV:  12    -0.192202031297E+03    0.60179E-04   -0.79191E-05  8192   0.200E-01    0.240E-01
DAV:  13    -0.192201922260E+03    0.10904E-03   -0.80470E-04  8928   0.744E-01    0.208E-01
DAV:  14    -0.192202101357E+03   -0.17910E-03   -0.30902E-04  9872   0.304E-01    0.328E-01
DAV:  15    -0.192202258337E+03   -0.15698E-03   -0.12741E-04  7360   0.122E-01    0.434E-01
DAV:  16    -0.192202218365E+03    0.39972E-04   -0.52915E-05  6144   0.708E-02    0.398E-01
DAV:  17    -0.192202021732E+03    0.19663E-03   -0.11504E-05  5984   0.138E-01    0.228E-01
DAV:  18    -0.192201912568E+03    0.10916E-03   -0.28953E-05  7352   0.121E-01    0.132E-01
DAV:  19    -0.192201941139E+03   -0.28571E-04   -0.18097E-05  6032   0.969E-02    0.127E-01
DAV:  20    -0.192201816070E+03    0.12507E-03   -0.20464E-05  6432   0.650E-02    0.531E-02
DAV:  21    -0.192201782562E+03    0.33508E-04   -0.17506E-05  6216   0.131E-01    0.862E-02
DAV:  22    -0.192201842356E+03   -0.59795E-04   -0.13531E-05  5800   0.329E-02    0.501E-02
DAV:  23    -0.192201936888E+03   -0.94532E-04   -0.83032E-06  5752   0.987E-02    0.229E-02
DAV:  24    -0.192201929963E+03    0.69249E-05   -0.36395E-06  4960   0.169E-02    0.134E-02
DAV:  25    -0.192201928309E+03    0.16545E-05   -0.17141E-06  4960   0.142E-02
   1 F= -.19220193E+03 E0= -.19220193E+03  d E =-.126254E-28

GaBrO, as DFT relaxed it:
Pca21; a 5.719, b 8.737, c 5.097, α 90.0, β 90.0, γ 90.0
Ga 4a 0.085 0.099 0.989
Br 4a 0.993 0.341 0.099
O 4a 0.372 0.040 0.141
Ga has 3 O at 1.86–1.89 Å; Ga–Br contacts of 2.25 Å.

The relaxation of GaBrO on the coarser k-mesh, printed by the script:
step   energy/eV  volume/Å³  force/(eV/Å)  pressure/GPa  cycles
   1  -138.13593    268.083        0.1621        -0.542      28
   2  -138.16019    262.746        0.1882         -0.25      13
   3  -138.18257    255.954        0.1167        -0.067      11
   4  -138.18543    254.097        0.0241        -0.003      12
   5  -138.18562    254.668        0.0064        -0.013      12

VASP's OSZICAR for GaBrO, on the final 5×4×3 k-mesh:
       N       E                     dE             d eps       ncg     rms          rms(c)
DAV:   1    -0.138313927574E+03   -0.13831E+03   -0.38330E+00  4072   0.204E+01    0.356E+00
DAV:   2    -0.138182125924E+03    0.13180E+00   -0.61171E-01  4296   0.110E+01    0.291E+00
DAV:   3    -0.138190022265E+03   -0.78963E-02   -0.15212E-01  4608   0.220E+00    0.252E+00
DAV:   4    -0.138204707668E+03   -0.14685E-01   -0.14392E-01  4816   0.359E+00    0.125E+00
DAV:   5    -0.138187661198E+03    0.17046E-01   -0.42255E-02  4416   0.235E+00    0.392E-01
DAV:   6    -0.138186944285E+03    0.71691E-03   -0.24433E-02  4136   0.103E+00    0.601E-01
DAV:   7    -0.138187413118E+03   -0.46883E-03   -0.21094E-03  4192   0.247E-01    0.922E-01
DAV:   8    -0.138187214386E+03    0.19873E-03   -0.85728E-04  4888   0.314E-01    0.912E-01
DAV:   9    -0.138186818423E+03    0.39596E-03   -0.26662E-04  4304   0.131E-01    0.620E-01
DAV:  10    -0.138186835875E+03   -0.17452E-04   -0.64347E-05  4352   0.602E-02    0.620E-01
DAV:  11    -0.138186619312E+03    0.21656E-03   -0.76540E-06  2768   0.178E-02    0.444E-01
DAV:  12    -0.138186509861E+03    0.10945E-03   -0.30149E-06  2528   0.215E-02    0.346E-01
DAV:  13    -0.138186290193E+03    0.21967E-03   -0.48821E-06  2536   0.215E-02    0.171E-01
DAV:  14    -0.138186191741E+03    0.98452E-04   -0.36694E-06  2376   0.121E-02    0.860E-02
DAV:  15    -0.138186127526E+03    0.64215E-04   -0.12430E-06  2264   0.107E-02    0.289E-02
DAV:  16    -0.138186097396E+03    0.30130E-04   -0.61137E-07  2224   0.681E-03    0.384E-03
DAV:  17    -0.138186097350E+03    0.46159E-07   -0.28679E-07  2184   0.505E-03
   1 F= -.13818610E+03 E0= -.13818610E+03  d E =-.260781E-20

CaO, as DFT relaxed it:
Fm-3m; a 4.777, b 4.777, c 4.777, α 90.0, β 90.0, γ 90.0
Ca 4a 0.000 0.000 0.000
O 4b 0.500 0.000 0.000
Ca has 6 O at 2.39 Å.

The relaxation of CaO on the coarser k-mesh, printed by the script:
step  energy/eV  volume/Å³  force/(eV/Å)  pressure/GPa  cycles
   1    -24.029     27.598             0        -1.466       8
   2  -24.03056      27.25             0         0.041      10

VASP's OSZICAR for CaO, on the final 8×8×8 k-mesh:
       N       E                     dE             d eps       ncg     rms          rms(c)
DAV:   1    -0.240864513313E+02   -0.24086E+02   -0.12873E+00  2320   0.599E+00    0.151E+00
DAV:   2    -0.240338835320E+02    0.52568E-01   -0.37497E-01  2912   0.306E+00    0.105E+00
DAV:   3    -0.240309543032E+02    0.29292E-02   -0.92681E-03  2672   0.598E-01    0.353E-01
DAV:   4    -0.240305406448E+02    0.41366E-03   -0.12870E-03  2736   0.309E-01    0.766E-02
DAV:   5    -0.240305692727E+02   -0.28628E-04   -0.12691E-04  2800   0.535E-02    0.267E-02
DAV:   6    -0.240305780617E+02   -0.87890E-05   -0.19935E-05  2352   0.396E-02    0.663E-03
DAV:   7    -0.240305776642E+02    0.39751E-06   -0.89534E-07  2160   0.656E-03
   1 F= -.24030578E+02 E0= -.24030578E+02  d E =-.964138E-44

CaBr4, as DFT relaxed it:
P-1; a 5.571, b 7.794, c 8.014, α 69.7, β 86.1, γ 70.0
Ca 2i 0.849 0.827 0.390
Br 2i 0.779 0.491 0.339
Br 2i 0.904 0.342 0.890
Br 2i 0.720 0.027 0.646
Br 2i 0.617 0.189 0.077
Ca has 7 neighbours at 2.91–3.01 Å; Br has 2 or 3 neighbours at 2.44–3.01 Å.

The relaxation of CaBr4 on the coarser k-mesh, printed by the script:
step   energy/eV  volume/Å³  force/(eV/Å)  pressure/GPa  cycles
   1  -141.53317    317.615        0.0959        -0.586      10
   2  -141.55205    311.298        0.0942        -0.276      10
   3  -141.56576     304.56          0.02         0.094      11
   4  -141.56733    306.219        0.0046         0.033      10

VASP's OSZICAR for CaBr4, on the final 5×4×3 k-mesh:
       N       E                     dE             d eps       ncg     rms          rms(c)
DAV:   1    -0.141595711768E+03   -0.14160E+03   -0.16952E+00  4234   0.826E+00    0.129E+00
DAV:   2    -0.141574942763E+03    0.20769E-01   -0.21547E-01  4812   0.299E+00    0.528E-01
DAV:   3    -0.141568018806E+03    0.69240E-02   -0.47964E-02  4914   0.107E+00    0.538E-01
DAV:   4    -0.141568572100E+03   -0.55329E-03   -0.80026E-03  4468   0.471E-01    0.259E-01
DAV:   5    -0.141568018521E+03    0.55358E-03   -0.25711E-03  4900   0.296E-01    0.640E-02
DAV:   6    -0.141567913887E+03    0.10463E-03   -0.96403E-04  5108   0.143E-01    0.251E-02
DAV:   7    -0.141567926141E+03   -0.12253E-04   -0.22236E-04  4236   0.672E-02    0.273E-02
DAV:   8    -0.141567918731E+03    0.74096E-05   -0.16226E-05  4180   0.224E-02    0.117E-02
DAV:   9    -0.141567917034E+03    0.16974E-05   -0.29380E-05  4628   0.256E-02
   1 F= -.14156792E+03 E0= -.14156792E+03  d E =-.168954E-32

Ca, as DFT relaxed it:
Fm-3m; a 5.540, b 5.540, c 5.540, α 90.0, β 90.0, γ 90.0
Ca 4a 0.000 0.000 0.000
Ca has 12 neighbours at 3.92 Å.

The relaxation of Ca on the coarser k-mesh, printed by the script:
step  energy/eV  volume/Å³  force/(eV/Å)  pressure/GPa  cycles
   1  -11.69644     43.361             0        -0.329       8
   2  -11.69706       42.5             0         0.039      10

VASP's OSZICAR for Ca, on the final 10×10×10 k-mesh:
       N       E                     dE             d eps       ncg     rms          rms(c)
DAV:   1    -0.116926564123E+02   -0.11693E+02   -0.26499E-01  3008   0.199E+00    0.613E-01
DAV:   2    -0.116928540799E+02   -0.19767E-03   -0.25283E-03  5008   0.209E-01    0.352E-01
DAV:   3    -0.116931416161E+02   -0.28754E-03   -0.12195E-03  4160   0.133E-01    0.541E-02
DAV:   4    -0.116931811512E+02   -0.39535E-04   -0.37034E-05  4144   0.332E-02    0.477E-02
DAV:   5    -0.116931852482E+02   -0.40971E-05   -0.11285E-06  3616   0.391E-03    0.356E-02
DAV:   6    -0.116931873273E+02   -0.20790E-05   -0.18763E-06  3936   0.627E-03    0.343E-03
DAV:   7    -0.116931873953E+02   -0.68032E-07   -0.11958E-08  2768   0.513E-04
   1 F= -.11693187E+02 E0= -.11690752E+02  d E =-.487034E-02

GaBr3, as DFT relaxed it:
P21/c; a 8.802, b 5.547, c 10.922, α 90.0, β 107.8, γ 90.0
Ga 4e 0.798 0.999 0.950
Br 4e 0.669 0.251 0.788
Br 4e 0.669 0.746 0.048
Br 4e 0.999 0.227 0.117
Ga has 4 neighbours at 2.27–2.47 Å; Br has 1 or 2 neighbours at 2.27–2.47 Å.

The relaxation of GaBr3 on the coarser k-mesh, printed by the script:
step   energy/eV  volume/Å³  force/(eV/Å)  pressure/GPa  cycles
   1  -215.11084    569.164        0.2337        -0.574      15
   2  -215.15572    557.854         0.243         -0.49      12
   3  -215.22809    539.008        0.1944        -0.338      12
   4  -215.27837    516.343        0.0931        -0.062      15
   5  -215.28268    504.019        0.0295         0.042      12
   6  -215.28715    506.625        0.0235         0.038      11
   7  -215.28714    508.995        0.0125        -0.027      13
   8  -215.28789    507.712        0.0071         0.003      12

VASP's OSZICAR for GaBr3, on the final 4×3×3 k-mesh:
       N       E                     dE             d eps       ncg     rms          rms(c)
DAV:   1    -0.215343629773E+03   -0.21534E+03   -0.35813E+00  3920   0.140E+01    0.517E+00
DAV:   2    -0.215283002743E+03    0.60627E-01   -0.33544E-01  4120   0.742E+00    0.334E+00
DAV:   3    -0.215293001696E+03   -0.99990E-02   -0.12218E-01  4868   0.216E+00    0.268E+00
DAV:   4    -0.215292050155E+03    0.95154E-03   -0.10188E-02  4248   0.405E-01    0.382E+00
DAV:   5    -0.215290203525E+03    0.18466E-02   -0.21677E-02  4544   0.121E+00    0.138E+00
DAV:   6    -0.215289118372E+03    0.10852E-02   -0.16035E-03  4060   0.155E-01    0.599E-01
DAV:   7    -0.215288866065E+03    0.25231E-03   -0.22557E-04  4784   0.881E-02    0.384E-01
DAV:   8    -0.215288518508E+03    0.34756E-03   -0.63331E-05  3972   0.416E-02    0.599E-02
DAV:   9    -0.215288552685E+03   -0.34177E-04   -0.56688E-06  2804   0.162E-02    0.945E-02
DAV:  10    -0.215288385657E+03    0.16703E-03   -0.38632E-06  2448   0.278E-02    0.510E-02
DAV:  11    -0.215288450312E+03   -0.64656E-04   -0.31228E-06  2416   0.112E-02    0.869E-03
DAV:  12    -0.215288434475E+03    0.15837E-04   -0.89691E-07  2124   0.652E-03    0.386E-03
DAV:  13    -0.215288433647E+03    0.82787E-06   -0.56188E-07  2088   0.731E-03
   1 F= -.21528843E+03 E0= -.21528843E+03  d E =-.412347E-15

Ga2O3, as DFT relaxed it:
C2/m; a 12.222, b 3.039, c 5.808, α 90.0, β 103.8, γ 90.0
Ga 4i 0.341 0.000 0.686
Ga 4i 0.409 0.500 0.205
O 4i 0.004 0.500 0.745
O 4i 0.327 0.500 0.438
O 4i 0.166 0.000 0.109
Ga has 4 or 6 O at 1.83–2.07 Å.

The relaxation of Ga2O3 on the coarser k-mesh, printed by the script:
step  energy/eV  volume/Å³  force/(eV/Å)  pressure/GPa  cycles
   1  -99.74777     105.05        0.0953        -0.408      17
   2  -99.74948    104.727        0.0122         0.023      13

VASP's OSZICAR for Ga2O3, on the final 8×4×4 k-mesh:
       N       E                     dE             d eps       ncg     rms          rms(c)
DAV:   1    -0.997594628913E+02   -0.99759E+02   -0.29331E+00  9960   0.230E+01    0.362E+00
DAV:   2    -0.997470682009E+02    0.12395E-01   -0.42519E-01  9933   0.136E+01    0.292E+00
DAV:   3    -0.997535278192E+02   -0.64596E-02   -0.11393E-01  9786   0.483E+00    0.218E+00
DAV:   4    -0.997521723998E+02    0.13554E-02   -0.32690E-02 10733   0.396E+00    0.544E-01
DAV:   5    -0.997512995410E+02    0.87286E-03   -0.90342E-03 10714   0.185E+00    0.147E-01
DAV:   6    -0.997516989194E+02   -0.39938E-03   -0.28601E-03 10240   0.413E-01    0.123E-01
DAV:   7    -0.997513855735E+02    0.31335E-03   -0.22246E-04  9819   0.229E-01    0.908E-02
DAV:   8    -0.997515484070E+02   -0.16283E-03   -0.45482E-05  9933   0.856E-02    0.311E-02
DAV:   9    -0.997515154095E+02    0.32998E-04   -0.20374E-05  8460   0.774E-02    0.311E-02
DAV:  10    -0.997515468570E+02   -0.31448E-04   -0.43523E-06  6246   0.165E-02    0.139E-02
DAV:  11    -0.997515384312E+02    0.84258E-05   -0.10424E-06  5664   0.168E-02    0.146E-02
DAV:  12    -0.997515583094E+02   -0.19878E-04   -0.58590E-07  5710   0.113E-02    0.228E-03
DAV:  13    -0.997515572131E+02    0.10962E-05   -0.20739E-07  5309   0.621E-03
   1 F= -.99751557E+02 E0= -.99751557E+02  d E =-.146263E-18

CaGa4O7, as DFT relaxed it:
C2/c; a 13.052, b 9.102, c 5.605, α 90.0, β 104.7, γ 90.0
Ca 4e 0.000 0.707 0.250
Ga 8f 0.160 0.414 0.314
Ga 8f 0.621 0.563 0.242
O 4e 0.000 0.037 0.750
O 8f 0.114 0.250 0.132
O 8f 0.886 0.567 0.404
O 8f 0.692 0.435 0.079
Ca has 5 O at 2.29–2.33 Å; Ga has 4 O at 1.80–1.88 Å.

The relaxation of CaGa4O7 on the coarser k-mesh, printed by the script:
step   energy/eV  volume/Å³  force/(eV/Å)  pressure/GPa  cycles
   1  -247.59218    325.191        0.1348        -0.609      20
   2   -247.6045    321.998        0.0332         0.155      14

VASP's OSZICAR for CaGa4O7, on the final 4×3×3 k-mesh:
       N       E                     dE             d eps       ncg     rms          rms(c)
DAV:   1    -0.247561494505E+03   -0.24756E+03   -0.52500E+00  5424   0.201E+01    0.332E+00
DAV:   2    -0.247582755199E+03   -0.21261E-01   -0.96179E-01  5584   0.118E+01    0.366E+00
DAV:   3    -0.247607918345E+03   -0.25163E-01   -0.29654E-01  6888   0.336E+00    0.461E+00
DAV:   4    -0.247610354624E+03   -0.24363E-02   -0.41385E-02  6656   0.283E+00    0.697E+00
DAV:   5    -0.247608442543E+03    0.19121E-02   -0.14480E-01  6464   0.639E+00    0.167E+00
DAV:   6    -0.247605232935E+03    0.32096E-02   -0.34040E-02  6304   0.254E+00    0.163E+00
DAV:   7    -0.247605944740E+03   -0.71181E-03   -0.12209E-02  6736   0.163E+00    0.436E-01
DAV:   8    -0.247606804606E+03   -0.85987E-03   -0.94031E-03  6968   0.956E-01    0.134E-01
DAV:   9    -0.247606980851E+03   -0.17624E-03   -0.31544E-03  6288   0.319E-01    0.907E-02
DAV:  10    -0.247607150206E+03   -0.16936E-03   -0.42152E-04  6544   0.151E-01    0.103E-01
DAV:  11    -0.247607142393E+03    0.78130E-05   -0.14988E-04  6328   0.598E-02    0.107E-01
DAV:  12    -0.247606854209E+03    0.28818E-03   -0.52412E-05  5152   0.105E-01    0.114E-01
DAV:  13    -0.247606816586E+03    0.37623E-04   -0.61236E-05  4640   0.190E-01    0.141E-01
DAV:  14    -0.247606953343E+03   -0.13676E-03   -0.54871E-05  4392   0.136E-01    0.105E-01
DAV:  15    -0.247607029101E+03   -0.75757E-04   -0.88425E-06  3272   0.260E-02    0.610E-02
DAV:  16    -0.247607035080E+03   -0.59793E-05   -0.37614E-06  3232   0.201E-02
   1 F= -.24760704E+03 E0= -.24760704E+03  d E =-.789806E-12

O, as DFT relaxed it:
C2/m; a 5.628, b 3.272, c 4.215, α 90.0, β 121.6, γ 90.0
O 4i 0.521 0.500 0.156
O–O contacts of 1.21 Å.

The relaxation of O on the coarser k-mesh, printed by the script:
step  energy/eV  volume/Å³  force/(eV/Å)  pressure/GPa  cycles
   1    -11.602     37.096        1.6861          -3.3      19
   2   -11.6032     36.359        1.6812        -3.323      12
   3   -11.6108     32.084        1.4125         -2.62      13
   4  -11.61164     31.813        1.3278         3.004      12
   5  -11.62405     36.474        0.3525        -0.935      14
   6  -11.62739     34.811        0.1658        -0.515      12
   7  -11.62689     31.366        0.0635          0.44      13
   8  -11.63092     33.064        0.2554        -0.515      13
   9  -11.63252     32.194          0.31        -0.506      11
  10  -11.63317      32.34        0.2846         0.635      12
  11  -11.63546     32.888        0.1296        -0.302      12
  12  -11.63578     32.996        0.1049        -0.259      11
  13  -11.63597     33.188        0.0408        -0.013      12
  14  -11.63599     33.132        0.0681        -0.212      12
  15  -11.63602     33.067        0.0033        -0.077      12

VASP's OSZICAR for O, on the final 13×12×9 k-mesh:
       N       E                     dE             d eps       ncg     rms          rms(c)
DAV:   1     0.924235187546E+02    0.92424E+02   -0.59968E+03 53452   0.733E+02
DAV:   2    -0.907791549631E+01   -0.10150E+03   -0.86574E+02 66642   0.289E+02
DAV:   3    -0.157691580353E+02   -0.66912E+01   -0.65895E+01 77135   0.691E+01
DAV:   4    -0.158821616989E+02   -0.11300E+00   -0.11291E+00 70098   0.115E+01
DAV:   5    -0.158847937027E+02   -0.26320E-02   -0.26316E-02 74327   0.192E+00
DAV:   6    -0.158848735420E+02   -0.79839E-04   -0.79832E-04 71868   0.349E-01    0.607E+00
DAV:   7    -0.115517171239E+02    0.43332E+01   -0.76151E-01 62070   0.124E+01    0.411E+00
DAV:   8    -0.116418191329E+02   -0.90102E-01   -0.29687E-01 72993   0.553E+00    0.193E+00
DAV:   9    -0.116138669820E+02    0.27952E-01   -0.87754E-02 82262   0.281E+00    0.983E-01
DAV:  10    -0.116348087841E+02   -0.20942E-01   -0.29323E-02 63256   0.196E+00    0.320E-01
DAV:  11    -0.116356508221E+02   -0.84204E-03   -0.21245E-03 70067   0.524E-01    0.127E-01
DAV:  12    -0.116357506184E+02   -0.99796E-04   -0.32597E-04 62289   0.226E-01    0.687E-02
DAV:  13    -0.116358714025E+02   -0.12078E-03   -0.10593E-04 60684   0.107E-01    0.123E-02
DAV:  14    -0.116358758479E+02   -0.44454E-05   -0.63748E-06 76452   0.201E-02    0.783E-03
DAV:  15    -0.116358775286E+02   -0.16807E-05   -0.58867E-06 61994   0.245E-02    0.395E-03
DAV:  16    -0.116358774535E+02    0.75158E-07   -0.82432E-07 63200   0.829E-03
   1 F= -.11635877E+02 E0= -.11635877E+02  d E =-.857000E-19  mag=     2.0000

The lowest states of the two searches for CaGa2O4, in the potential:
group  atoms  Å³/atom  meV/atom
Pnma      28    10.15       0.0
Pnma      28    10.15       0.0
P21       28    13.39       7.0
P21       28    13.39       7.0
C2/m      14    11.21      13.9
C2/m      14    11.21      13.9
P21/m     14    11.63      15.0
P21/m     14    11.63      15.0
C2/m       7    13.54      15.0
C2/m       7    13.54      15.0
Pmmn      28    11.64      15.6
Pmmn      28    11.64      15.6

The lowest of them:
Pnma; a 9.075, b 2.973, c 10.534, α 90.0, β 90.0, γ 90.0
Ca 4c 0.258 0.750 0.655
Ga 4c 0.082 0.250 0.896
Ga 4c 0.935 0.750 0.611
O 4c 0.582 0.250 0.928
O 4c 0.473 0.250 0.284
O 4c 0.882 0.250 0.978
O 4c 0.704 0.750 0.161
Ca has 8 O at 2.34–2.53 Å; Ga has 6 O at 1.94–2.03 Å.

The lowest states of the two searches for CaBr2, in the potential:
group  atoms  Å³/atom  meV/atom
R-3m       3    32.12       0.0
R-3m       3    32.15       0.0
Cm         9    32.14       0.5
C2/m       9    32.15       0.6
C2/m       9    32.16       0.6
R-3m       6    32.11       0.7
R-3m       6    32.10       0.7
P63mc      6    32.12       0.7
P1        12    32.15       0.8
P1        12    32.15       0.8
R-3m       6    32.16       0.9
R-3m       9    32.18       1.1

The lowest of them:
R-3m; a 4.245, b 4.245, c 18.531, α 90.0, β 90.0, γ 120.0
Ca 3a 0.000 0.000 0.000
Br 6c 0.000 0.000 0.250
Ca has 6 neighbours at 2.89 Å; Br has 3 neighbours at 2.89 Å.

The lowest states of the two searches for GaBrO, in the potential:
group  atoms  Å³/atom  meV/atom
Pca21     12    21.15       0.0
Pca21     12    21.15       0.0
Pc        18    21.12      15.1
Pc        18    21.11      15.1
P1        24    21.92      16.1
Pc        24    21.59      23.2
Pc        24    21.72      25.4
Pc        24    21.72      25.4
P21/c     12    22.68      26.7
P21/c     12    22.69      26.7
P21       24    22.07      31.2
P21/c     24    21.99      41.8

The lowest of them:
Pca21; a 5.702, b 8.734, c 5.098, α 90.0, β 90.0, γ 90.0
Ga 4a 0.085 0.098 0.992
Br 4a 0.994 0.341 0.091
O 4a 0.371 0.038 0.146
Ga has 3 O at 1.86–1.88 Å; Ga–Br contacts of 2.24 Å.

The lowest states of the two searches for CaGa2Br2O3, in the potential:
group  atoms  Å³/atom  meV/atom
P1        32    18.37       0.0
P1        32    18.37       5.7
P1        32    18.37       8.1
P-1       32    18.83      11.3
P1        32    19.48      15.8
P1        32    19.49      15.9
Cc        16    21.63      33.6
P21       16    21.61      42.9
P1        16    21.86      47.6
P1        32    20.00      49.3
P1        16    19.80      51.6
P1        16    20.42      53.1

The lowest of them:
P1; a 5.115, b 5.736, c 20.061, α 90.0, β 87.5, γ 90.0
Ca 0.357 0.875 0.636
Ca 0.292 0.375 0.363
Ca 0.734 0.875 0.360
Ca 0.914 0.375 0.639
Ga 0.405 0.789 0.957
Ga 0.391 0.288 0.042
Ga 0.891 0.962 0.042
Ga 0.906 0.462 0.957
Ga 0.323 0.875 0.490
Ga 0.824 0.125 0.499
Ga 0.824 0.625 0.499
Ga 0.326 0.375 0.509
Br 0.764 0.868 0.147
Br 0.314 0.881 0.852
Br 0.816 0.368 0.852
Br 0.266 0.381 0.147
Br 0.856 0.875 0.706
Br 0.390 0.374 0.707
Br 0.792 0.375 0.293
Br 0.259 0.874 0.292
O 0.015 0.375 0.452
O 0.499 0.129 0.442
O 0.499 0.621 0.442
O 0.993 0.875 0.448
O 0.149 0.121 0.556
O 0.655 0.375 0.551
O 0.634 0.875 0.546
O 0.149 0.628 0.556
O 0.247 0.504 0.983
O 0.741 0.247 0.016
O 0.747 0.747 0.983
O 0.241 0.004 0.016
Ca has 3 O at 2.24–2.48 Å; Ga has 3 or 6 O at 1.86–2.11 Å; Ga–Br contacts of 2.24 Å.

The lowest states of the two searches for Ca2Ga3BrO6, in the potential:
group  atoms  Å³/atom  meV/atom
Fmm2      24    17.06       0.0
P1        24    14.60       8.5
P1        24    14.85       9.8
Cc        24    14.98      12.1
Cc        24    14.98      12.1
P1        24    14.73      12.1
P21       24    15.61      15.8
P1        12    15.61      16.7
P1        12    15.61      16.7
P1        12    15.15      17.3
P1        12    15.15      17.3
P21       24    15.45      17.6

The lowest of them:
Fmm2; a 13.072, b 13.479, c 9.293, α 90.0, β 90.0, γ 90.0
Ca 8d 0.314 0.000 0.329
Ca 8c 0.000 0.202 0.218
Ga 8b 0.750 0.250 0.753
Ga 16e 0.128 0.120 0.507
Br 8c 0.000 0.124 0.926
O 8c 0.000 0.379 0.931
O 16e 0.862 0.213 0.648
O 16e 0.211 0.363 0.850
O 8d 0.170 0.000 0.584
Ca has 3 O at 2.23–2.29 Å; Ga has 4 O at 1.82–1.85 Å.

The lowest states of the two searches for Ca3Ga4Br2O8, in the potential:
group  atoms  Å³/atom  meV/atom
P-1       17    14.25       0.0
P1        17    14.39       8.1
C2/m      17    15.21      16.8
P1        34    17.84      17.5
P1        34    16.93      18.3
P1        34    17.61      18.8
P1        17    18.11      19.3
P1        34    18.11      19.3
P1        34    14.87      21.1
P1        34    14.85      21.2
P1        34    15.36      22.8
P1        34    15.05      26.3

The lowest of them:
P-1; a 5.773, b 5.804, c 7.810, α 85.2, β 77.4, γ 71.6
Ca 2i 0.236 0.543 0.666
Ca 1a 0.000 0.000 0.000
Ga 2i 0.591 0.984 0.654
Ga 2i 0.613 0.678 0.974
Br 2i 0.920 0.247 0.652
O 2i 0.185 0.220 0.211
O 2i 0.515 0.218 0.470
O 2i 0.357 0.157 0.845
O 2i 0.683 0.357 0.070
Ca has 5 or 6 O at 2.30–2.74 Å; Ga has 4 O at 1.83–1.92 Å.

The lowest states of the two searches for Ca3Ga2Br2O5, in the potential:
group    atoms  Å³/atom  meV/atom
P212121     48    16.87       0.0
P212121     48    16.87       0.0
P21/c       48    16.55      18.5
P-1         24    16.44      26.8
P1          24    16.99      35.3
P-1         48    15.30      35.6
P-1         48    15.30      35.6
P21         48    15.38      35.9
P21         48    15.38      35.9
Ibam        48    15.37      36.4
P-1         48    15.27      36.4
C2          36    15.37      37.0

The lowest of them:
P212121; a 9.278, b 9.326, c 9.356, α 90.0, β 90.0, γ 90.0
Ca 4a 0.746 0.333 0.035
Ca 4a 0.970 0.263 0.663
Ca 4a 0.667 0.995 0.805
Ga 4a 0.645 0.356 0.663
Ga 4a 0.658 0.655 0.860
Br 4a 0.915 0.065 0.001
Br 4a 0.982 0.954 0.605
O 4a 0.709 0.585 0.037
O 4a 0.978 0.211 0.417
O 4a 0.414 0.037 0.779
O 4a 0.734 0.238 0.789
O 4a 0.792 0.761 0.768
Ca has 4 O at 2.30–2.64 Å; Ga has 4 O at 1.81–1.87 Å; Br has 0 or 5 O at 2.94–3.46 Å (uncounted ones from 3.06).

The lowest states of the two searches for Ca3GaBr5O2, in the potential:
group  atoms  Å³/atom  meV/atom
Pmmn      22    24.83       0.0
Pmmn      22    24.83       0.0
P21       22    24.33       1.9
P1        22    25.81       5.1
P21/m     22    24.67       6.6
P21/m     22    24.68       6.6
P1        22    25.56       9.4
P-1       22    26.85       9.6
Cm        11    25.17      10.6
P1        22    25.56      12.2
P21       44    24.27      12.2
Cm        11    25.26      16.0

The lowest of them:
Pmmn (origin choice 1); a 5.764, b 13.212, c 7.173, α 90.0, β 90.0, γ 90.0
Ca 4e 0.500 0.128 0.586
Ca 2a 0.000 0.000 0.810
Ga 2a 0.000 0.000 0.384
Br 4e 0.000 0.214 0.692
Br 4e 0.000 0.863 0.171
Br 2b 0.500 0.000 0.936
O 4f 0.747 0.500 0.459
Ca has 9 or 13 neighbours at 2.26–3.71 Å (uncounted ones from 3.56); Ga has 5 neighbours at 1.81–3.05 Å; Br has 2 or 4 neighbours at 2.37–3.19 Å (uncounted ones from 3.19, among them O); O has 4 neighbours at 1.81–2.40 Å.

The lowest states of the two searches for Ca2GaBr3O12, in the potential:
group  atoms  Å³/atom  meV/atom
P1        36    19.02       0.0
P1        36    18.87       5.6
P1        36    18.18       5.9
P1        36    18.85       8.2
P1        36    19.06       8.8
P1        36    19.72       9.8
P1        36    19.32      10.3
P1        36    18.97      16.0
P1        36    18.92      17.4
P1        36    19.56      17.9
P1        36    18.94      18.1
P1        36    19.31      19.1

The lowest of them:
P1; a 3.940, b 8.889, c 19.683, α 84.1, β 87.0, γ 89.7
Ca 0.814 0.455 0.579
Ca 0.356 0.751 0.496
Ca 0.429 0.128 0.354
Ca 0.320 0.111 0.645
Ga 0.195 0.446 0.421
Ga 0.919 0.134 0.502
Br 0.818 0.816 0.636
Br 0.476 0.459 0.311
Br 0.950 0.068 0.256
Br 0.793 0.996 0.745
Br 0.291 0.418 0.684
Br 0.966 0.775 0.344
O 0.362 0.454 0.975
O 0.695 0.767 0.022
O 0.550 0.780 0.186
O 0.940 0.663 0.876
O 0.909 0.629 0.412
O 0.295 0.006 0.522
O 0.006 0.283 0.860
O 0.967 0.105 0.056
O 0.207 0.886 0.389
O 0.824 0.198 0.583
O 0.751 0.338 0.837
O 0.172 0.014 0.079
O 0.431 0.353 0.145
O 0.543 0.347 0.989
O 0.484 0.039 0.924
O 0.146 0.395 0.134
O 0.285 0.943 0.912
O 0.301 0.718 0.170
O 0.859 0.662 0.046
O 0.146 0.650 0.830
O 0.572 0.022 0.468
O 0.339 0.482 0.503
O 0.023 0.252 0.421
O 0.838 0.715 0.556
Ca has 3 to 6 O at 2.27–2.68 Å; Ga has 3 or 4 O at 1.77–1.97 Å; Br has 0 to 2 O at 1.73–1.90 Å; O–O contacts of 1.21–1.48 Å.
